# Excerpts of the DFT runs: MnAsTe4F

Calculated with VASP (r²SCAN+rVV10).

The nominal charges in MnAsTe4F are Mn +4, As +5, Te -2 and F -1.

VASP, the last line of OSZICAR for every state that had DFT:
polymorph S1, state S1, 14 atoms: 1 F= -.27732655E+03 E0= -.27732473E+03  d E =-.364053E-02  mag=     9.9617
    E0 / atoms = -277.32473 / 14 = -19.80891 eV
polymorph S4, state S3, 14 atoms: 1 F= -.27725565E+03 E0= -.27725540E+03  d E =-.505349E-03  mag=     9.9972
    E0 / atoms = -277.25540 / 14 = -19.80396 eV
polymorph S4, state S2, 42 atoms: 1 F= -.83175320E+03 E0= -.83175320E+03  d E =-.427892E-08  mag=    29.9993
    E0 / atoms = -831.75320 / 42 = -19.80365 eV
polymorph S4, state S4, 14 atoms: 1 F= -.27724481E+03 E0= -.27724341E+03  d E =-.281555E-02  mag=     9.9795
    E0 / atoms = -277.24341 / 14 = -19.80310 eV
polymorph S5, state S5, 42 atoms: 1 F= -.83160118E+03 E0= -.83159501E+03  d E =-.123571E-01  mag=    29.8813
    E0 / atoms = -831.59501 / 42 = -19.79988 eV
polymorph S6, state S6, 42 atoms: 1 F= -.83147197E+03 E0= -.83147179E+03  d E =-.356739E-03  mag=    29.9903
    E0 / atoms = -831.47179 / 42 = -19.79695 eV
polymorph S10, state S10, 14 atoms: 1 F= -.27710516E+03 E0= -.27710516E+03  d E =-.942450E-08  mag=     9.9998
    E0 / atoms = -277.10516 / 14 = -19.79323 eV
polymorph S7, state S7, 14 atoms: 1 F= -.27710158E+03 E0= -.27710158E+03  d E =-.173101E-35  mag=     9.9977
    E0 / atoms = -277.10158 / 14 = -19.79297 eV
polymorph S10, state S20, 28 atoms: 1 F= -.55414009E+03 E0= -.55413230E+03  d E =-.155809E-01  mag=    19.8281
    E0 / atoms = -554.13230 / 28 = -19.79044 eV
polymorph S15, state S15, 14 atoms: 1 F= -.27705388E+03 E0= -.27705388E+03  d E =-.920749E-16  mag=    10.0000
    E0 / atoms = -277.05388 / 14 = -19.78956 eV
polymorph S10, state S33, 28 atoms: 1 F= -.55410134E+03 E0= -.55410134E+03  d E =-.244478E-07  mag=    20.0011
    E0 / atoms = -554.10134 / 28 = -19.78933 eV
polymorph S49, state S49, 42 atoms: 1 F= -.83116836E+03 E0= -.83114734E+03  d E =-.420488E-01  mag=    28.7741
    E0 / atoms = -831.14734 / 42 = -19.78922 eV
polymorph S26, state S26, 14 atoms: 1 F= -.27703415E+03 E0= -.27703415E+03  d E =-.181806E-15  mag=     9.9997
    E0 / atoms = -277.03415 / 14 = -19.78815 eV
polymorph S32, state S32, 42 atoms: 1 F= -.83109714E+03 E0= -.83108960E+03  d E =-.150752E-01  mag=    29.7022
    E0 / atoms = -831.08960 / 42 = -19.78785 eV
polymorph S40, state S40, 28 atoms: 1 F= -.55406847E+03 E0= -.55405970E+03  d E =-.175307E-01  mag=    19.7224
    E0 / atoms = -554.05970 / 28 = -19.78785 eV
polymorph S38, state S38, 28 atoms: 1 F= -.55406801E+03 E0= -.55405679E+03  d E =-.224419E-01  mag=    19.5823
    E0 / atoms = -554.05679 / 28 = -19.78774 eV
polymorph S26, state S22, 14 atoms: 1 F= -.27701888E+03 E0= -.27701888E+03  d E =-.122277E-14  mag=     9.9993
    E0 / atoms = -277.01888 / 14 = -19.78706 eV
polymorph S101, state S101, 42 atoms: 1 F= -.83092573E+03 E0= -.83090582E+03  d E =-.398324E-01  mag=    28.7402
    E0 / atoms = -830.90582 / 42 = -19.78347 eV
The same for the competing phases that are in no reaction up to 1200 K:
F2Mn (a lone molecule), 3 atoms: 1 F= -.27373459E+02 E0= -.27373459E+02  d E =-.684759E-32  mag=     5.0000
    E0 / atoms = -27.37346 / 3 = -9.12449 eV

VASP's OSZICAR for state S1:
       N       E                     dE             d eps       ncg     rms          rms(c)
DAV:   1     0.181765581519E+04    0.18177E+04   -0.49074E+04 30290   0.350E+03
DAV:   2     0.153637013905E+03   -0.16640E+04   -0.15112E+04 28518   0.131E+03
DAV:   3    -0.263616664247E+03   -0.41725E+03   -0.39050E+03 35572   0.427E+02
DAV:   4    -0.312787213483E+03   -0.49171E+02   -0.47366E+02 35208   0.139E+02
DAV:   5    -0.315083770634E+03   -0.22966E+01   -0.22432E+01 34896   0.372E+01
DAV:   6    -0.315198920410E+03   -0.11515E+00   -0.11437E+00 35952   0.867E+00    0.479E+01
DAV:   7    -0.305451724064E+03    0.97472E+01   -0.10627E+02 32520   0.116E+02    0.602E+01
DAV:   8    -0.271700312560E+03    0.33751E+02   -0.33351E+01 34080   0.151E+02    0.281E+01
DAV:   9    -0.273588930010E+03   -0.18886E+01   -0.42160E+00 33440   0.156E+01    0.242E+01
DAV:  10    -0.276546998149E+03   -0.29581E+01   -0.15204E+00 36352   0.180E+01    0.130E+01
DAV:  11    -0.276679886463E+03   -0.13289E+00   -0.24622E+00 35728   0.235E+01    0.107E+01
DAV:  12    -0.277234238306E+03   -0.55435E+00   -0.64538E-01 33136   0.109E+01    0.448E+00
DAV:  13    -0.277319078608E+03   -0.84840E-01   -0.13843E-01 34800   0.584E+00    0.146E+00
DAV:  14    -0.277325557231E+03   -0.64786E-02   -0.50706E-02 36104   0.155E+00    0.424E-01
DAV:  15    -0.277326183645E+03   -0.62641E-03   -0.49927E-03 34016   0.112E+00    0.357E-01
DAV:  16    -0.277326611886E+03   -0.42824E-03   -0.14685E-03 35210   0.437E-01    0.143E-01
DAV:  17    -0.277326478920E+03    0.13297E-03   -0.70368E-04 34264   0.218E-01    0.107E-01
DAV:  18    -0.277326608731E+03   -0.12981E-03   -0.16662E-04 32698   0.140E-01    0.543E-02
DAV:  19    -0.277326512838E+03    0.95893E-04   -0.10274E-04 30488   0.147E-01    0.377E-02
DAV:  20    -0.277326523954E+03   -0.11116E-04   -0.22510E-05 21412   0.658E-02    0.230E-02
DAV:  21    -0.277326547573E+03   -0.23618E-04   -0.33084E-06 15736   0.345E-02    0.739E-03
DAV:  22    -0.277326555847E+03   -0.82742E-05   -0.23936E-06 13544   0.206E-02    0.225E-03
DAV:  23    -0.277326553145E+03    0.27017E-05   -0.11914E-06 11960   0.220E-02
   1 F= -.27732655E+03 E0= -.27732473E+03  d E =-.363995E-02  mag=     9.9613

VASP's OUTCAR for state S1, positions and forces, with the atoms in the order F F Mn Mn As As Te Te Te Te Te Te Te Te:
 POSITION                                       TOTAL-FORCE (eV/Angst)
 -----------------------------------------------------------------------------------
      2.20287     -3.03984     -5.42676         0.001369     -0.000000     -0.003413
     -7.66950     -1.01328     -3.94489        -0.001369      0.000000      0.003413
      2.39622     -1.01328     -6.06219        -0.001349      0.000000      0.000439
     -7.86286     -3.03984     -3.30946         0.001349      0.000000     -0.000439
     -0.27210     -3.03984     -8.31001        -0.010372     -0.000000     -0.061804
     -5.19454     -1.01328     -1.06164         0.010372     -0.000000      0.061804
     -7.84585     -1.01328     -0.81503        -0.010336     -0.000000      0.019185
     -0.87272     -3.03984     -3.51421        -0.012558      0.000000     -0.001069
     -0.49732     -1.01328     -6.52738        -0.003349     -0.000000      0.033173
     -3.95758     -3.03984     -7.87903         0.001797     -0.000000     -0.000907
     -4.59391     -1.01328     -5.85744         0.012558     -0.000000      0.001069
      2.37921     -3.03984     -8.55662         0.010336      0.000000     -0.019185
     -4.96932     -3.03984     -2.84427         0.003349     -0.000000     -0.033173
     -1.50906     -1.01328     -1.49262        -0.001797     -0.000000      0.000907
 -----------------------------------------------------------------------------------
    total drift:                               -0.000000     -0.000000     -0.000000
